# Searches of neighbouring compositions: K2Ca2Ge3F18

DFT here is VASP in r²SCAN+rVV10. “The potential” is a learned interatomic potential.

K2CaGe2F12, as DFT relaxed it:
P21; a 4.817, b 9.199, c 11.268, α 90.0, β 98.9, γ 90.0
K 2a 0.011 0.030 0.082
K 2a 0.648 0.911 0.748
Ca 2a 0.399 0.864 0.365
Ge 2a 0.034 0.150 0.422
Ge 2a 0.700 0.714 0.142
F 2a 0.295 0.289 0.467
F 2a 0.841 0.276 0.321
F 2a 0.613 0.132 0.933
F 2a 0.874 0.542 0.140
F 2a 0.598 0.668 0.286
F 2a 0.475 0.388 0.844
F 2a 0.210 0.506 0.629
F 2a 0.021 0.796 0.220
F 2a 0.771 0.599 0.701
F 2a 0.793 0.772 0.000
F 2a 0.252 0.015 0.508
F 2a 0.853 0.192 0.544
K has 8 F at 2.53–3.09 Å; Ca has 8 F at 2.28–2.53 Å; Ge has 6 F at 1.78–1.85 Å.

The relaxation of K2CaGe2F12 on the coarser k-mesh, printed by the script:
step   energy/eV  volume/Å³  force/(eV/Å)  pressure/GPa  cycles
   1  -284.65263    498.175        0.5054         1.632      20
   2   -284.6512    488.275        0.5155         2.316      12
   3   -284.7561    490.254        0.0804         0.296      24
   4  -284.75069    498.774        0.0872        -0.424      13
   5  -284.76205    495.335        0.0259        -0.071       5
   6  -284.76252    493.344        0.0109         0.028      11

VASP's OSZICAR for K2CaGe2F12, on the final 5×3×2 k-mesh:
       N       E                     dE             d eps       ncg     rms          rms(c)
DAV:   1    -0.284754866998E+03   -0.28475E+03   -0.59517E+00  6208   0.209E+01    0.288E+00
DAV:   2    -0.284772466677E+03   -0.17600E-01   -0.74375E-01  6808   0.642E+00    0.261E+00
DAV:   3    -0.284767807083E+03    0.46596E-02   -0.67697E-02  7480   0.174E+00    0.203E+00
DAV:   4    -0.284765078833E+03    0.27282E-02   -0.15459E-02  7616   0.131E+00    0.516E-01
DAV:   5    -0.284764869960E+03    0.20887E-03   -0.79480E-03  8112   0.640E-01    0.161E-01
DAV:   6    -0.284764819296E+03    0.50664E-04   -0.22270E-03  6952   0.294E-01    0.159E-01
DAV:   7    -0.284764605708E+03    0.21359E-03   -0.17267E-04  7248   0.174E-01    0.682E-02
DAV:   8    -0.284764407798E+03    0.19791E-03   -0.17491E-04  6536   0.203E-01    0.288E-02
DAV:   9    -0.284764353015E+03    0.54783E-04   -0.27825E-04  6984   0.147E-01    0.252E-02
DAV:  10    -0.284764336624E+03    0.16391E-04   -0.11450E-04  6072   0.981E-02    0.143E-02
DAV:  11    -0.284764337648E+03   -0.10243E-05   -0.61906E-05  5304   0.594E-02
   1 F= -.28476434E+03 E0= -.28476434E+03  d E =-.275523E-21

KGeF5, as DFT relaxed it:
P212121; a 4.898, b 5.563, c 13.895, α 90.0, β 90.0, γ 90.0
K 4a 0.215 0.158 0.658
Ge 4a 0.802 0.648 0.589
F 4a 0.622 0.465 0.671
F 4a 0.097 0.656 0.663
F 4a 0.688 0.920 0.639
F 4a 0.917 0.400 0.522
F 4a 0.995 0.847 0.496
K has 10 F at 2.63–3.04 Å; Ge has 6 F at 1.76–1.95 Å.

The relaxation of KGeF5 on the coarser k-mesh, printed by the script:
step   energy/eV  volume/Å³  force/(eV/Å)  pressure/GPa  cycles
   1  -223.50642    402.915        0.1985        -0.822      13
   2  -223.56186    394.909        0.2018        -0.379      11
   3  -223.63294    384.197        0.0761        -0.376      13
   4  -223.63178    375.771        0.1556        -0.246      15
   5  -223.63876    376.271        0.0324          0.21      16
   6  -223.64408    378.573        0.0227         0.051      12

VASP's OSZICAR for KGeF5, on the final 5×4×2 k-mesh:
       N       E                     dE             d eps       ncg     rms          rms(c)
DAV:   1    -0.223649420561E+03   -0.22365E+03   -0.65241E+00  7152   0.337E+01    0.279E+00
DAV:   2    -0.223624481009E+03    0.24940E-01   -0.15366E+00  9200   0.205E+01    0.511E+00
DAV:   3    -0.223647880187E+03   -0.23399E-01   -0.24331E-01  8912   0.309E+00    0.391E+00
DAV:   4    -0.223648061730E+03   -0.18154E-03   -0.11158E-02 10192   0.717E-01    0.382E+00
DAV:   5    -0.223644503877E+03    0.35579E-02   -0.26095E-02  8736   0.269E+00    0.142E+00
DAV:   6    -0.223644649204E+03   -0.14533E-03   -0.36551E-03 10536   0.537E-01    0.916E-01
DAV:   7    -0.223644608775E+03    0.40429E-04   -0.46774E-04 10080   0.321E-01    0.678E-01
DAV:   8    -0.223644559891E+03    0.48884E-04   -0.19737E-04  8624   0.166E-01    0.385E-01
DAV:   9    -0.223644557496E+03    0.23959E-05   -0.17384E-04  7664   0.728E-02    0.299E-01
DAV:  10    -0.223644548556E+03    0.89397E-05   -0.18038E-05  4960   0.265E-02    0.204E-01
DAV:  11    -0.223644536581E+03    0.11975E-04   -0.99147E-06  4040   0.414E-02    0.988E-02
DAV:  12    -0.223644530392E+03    0.61895E-05   -0.64257E-06  3776   0.208E-02
   1 F= -.22364453E+03 E0= -.22364453E+03  d E =-.119281E-13

K3GeF7, as DFT relaxed it:
P4/mbm; a 7.665, b 7.665, c 5.580, α 90.0, β 90.0, γ 90.0
K 4h 0.311 0.811 0.500
K 2a 0.500 0.500 0.000
Ge 2d 0.000 0.500 0.000
F 8k 0.115 0.615 0.767
F 2b 0.000 0.000 0.500
F 4g 0.666 0.166 0.000
K has 10 or 14 F at 2.59–3.34 Å; Ge has 6 F at 1.80 Å.

The relaxation of K3GeF7 on the coarser k-mesh, printed by the script:
step   energy/eV  volume/Å³  force/(eV/Å)  pressure/GPa  cycles
   1  -181.46189    336.838        0.0693         -0.72      12
   2  -181.48615    330.145        0.0818         0.009      14
   3  -181.48994     327.88        0.0036         0.046      12

VASP's OSZICAR for K3GeF7, on the final 4×3×3 k-mesh:
       N       E                     dE             d eps       ncg     rms          rms(c)
DAV:   1    -0.181482039331E+03   -0.18148E+03   -0.37585E+00  2832   0.172E+01    0.208E+00
DAV:   2    -0.181489031585E+03   -0.69923E-02   -0.44978E-01  3896   0.724E+00    0.267E+00
DAV:   3    -0.181492617572E+03   -0.35860E-02   -0.30776E-02  3488   0.110E+00    0.275E+00
DAV:   4    -0.181492732187E+03   -0.11462E-03   -0.16075E-03  4136   0.231E-01    0.286E+00
DAV:   5    -0.181488454916E+03    0.42773E-02   -0.17487E-02  3248   0.100E+00    0.138E+00
DAV:   6    -0.181490380118E+03   -0.19252E-02   -0.19650E-02  3440   0.837E-01    0.303E+00
DAV:   7    -0.181489469155E+03    0.91096E-03   -0.61697E-03  3200   0.767E-01    0.129E+00
DAV:   8    -0.181489652817E+03   -0.18366E-03   -0.50803E-03  3544   0.674E-01    0.336E-01
DAV:   9    -0.181489542733E+03    0.11008E-03   -0.18902E-03  3480   0.377E-01    0.415E-01
DAV:  10    -0.181489573123E+03   -0.30390E-04   -0.29900E-04  3480   0.161E-01    0.431E-02
DAV:  11    -0.181489628704E+03   -0.55581E-04   -0.27354E-04  3720   0.133E-01    0.226E-01
DAV:  12    -0.181489578202E+03    0.50502E-04   -0.93982E-05  3368   0.934E-02    0.246E-02
DAV:  13    -0.181489565942E+03    0.12260E-04   -0.35205E-05  2640   0.464E-02    0.890E-02
DAV:  14    -0.181489576775E+03   -0.10833E-04   -0.36698E-06  1472   0.287E-02    0.363E-02
DAV:  15    -0.181489583358E+03   -0.65832E-05   -0.54406E-06  1496   0.174E-02
   1 F= -.18148958E+03 E0= -.18148958E+03  d E =-.722779E-21

CaGe2F10, as DFT relaxed it:
P2; a 7.000, b 5.140, c 9.914, α 90.0, β 90.0, γ 90.0
Ca 1c 0.500 0.503 0.000
Ca 1b 0.000 0.502 0.500
Ge 2e 0.251 0.002 0.750
Ge 2e 0.249 0.003 0.250
F 2e 0.174 0.820 0.608
F 2e 0.673 0.184 0.108
F 2e 0.173 0.184 0.392
F 2e 0.675 0.821 0.892
F 2e 0.300 0.710 0.838
F 2e 0.798 0.295 0.338
F 2e 0.299 0.295 0.162
F 2e 0.800 0.710 0.663
F 2e 0.501 0.001 0.678
F 2e 0.999 0.003 0.178
Ca has 8 F at 2.30–2.39 Å; Ge has 6 F at 1.77–1.89 Å.

The relaxation of CaGe2F10 on the coarser k-mesh, printed by the script:
step   energy/eV  volume/Å³  force/(eV/Å)  pressure/GPa  cycles
   1   -212.4913    372.257        0.3402        -0.249      15
   2  -212.51762    364.859        0.3399         0.998      11
   3  -212.68787    360.943        0.1536         0.789      15
   4  -212.79623    356.425        0.3383         -0.03      15
   5  -212.75156    356.788        0.5095        -1.024      18
   6  -212.78809    360.337        0.2768        -0.568      14
   7  -212.81552    359.245        0.2311        -0.021      14
   8  -212.82187    357.313        0.1844        -0.299      21
   9  -212.80832    355.761        0.4461        -0.534      14
  10  -212.82822    357.058        0.0873        -0.101      20
  11  -212.83117     355.91         0.062        -0.001      13
  12  -212.82954    355.815        0.0854        -0.058      18
  13  -212.83224    356.718        0.0219        -0.039      19

VASP's OSZICAR for CaGe2F10, on the final 5×4×3 k-mesh:
       N       E                     dE             d eps       ncg     rms          rms(c)
DAV:   1    -0.212816239745E+03   -0.21282E+03   -0.46369E+00 12324   0.215E+01    0.248E+00
DAV:   2    -0.212829527799E+03   -0.13288E-01   -0.74869E-01 14692   0.815E+00    0.417E+00
DAV:   3    -0.212839643454E+03   -0.10116E-01   -0.40440E-02 13708   0.126E+00    0.469E+00
DAV:   4    -0.212828362749E+03    0.11281E-01   -0.29742E-02 14260   0.269E+00    0.177E+00
DAV:   5    -0.212828334617E+03    0.28133E-04   -0.14593E-02 13956   0.110E+00    0.114E+00
DAV:   6    -0.212828503188E+03   -0.16857E-03   -0.84746E-04 14724   0.481E-01    0.887E-01
DAV:   7    -0.212828598112E+03   -0.94924E-04   -0.58038E-04 12972   0.280E-01    0.464E-01
DAV:   8    -0.212828692091E+03   -0.93979E-04   -0.34008E-04 10372   0.514E-01    0.166E-01
DAV:   9    -0.212828705280E+03   -0.13189E-04   -0.10309E-04 14092   0.134E-01    0.124E-01
DAV:  10    -0.212828703347E+03    0.19329E-05   -0.32209E-05  8484   0.391E-02
   1 F= -.21282870E+03 E0= -.21282870E+03  d E =-.851340E-35

The lowest states of the two searches for K2CaGe2F12, in the potential:
group  atoms  Å³/atom  meV/atom
P21       34    14.65       0.0
P-1       34    15.02       4.9
P21       34    14.66       6.0
P21       34    14.20       6.7
P21       34    14.32       6.8
P1        34    14.40       8.7
P1        17    14.05      12.6
P21       34    13.99      12.9
Pc        34    13.93      13.7
P1        17    13.93      14.7
C2        17    13.77      14.8
P1        34    14.02      15.9

The lowest of them:
P21; a 4.838, b 9.234, c 11.310, α 90.0, β 99.6, γ 90.0
K 2a 0.019 0.026 0.076
K 2a 0.647 0.912 0.745
Ca 2a 0.397 0.863 0.366
Ge 2a 0.028 0.151 0.420
Ge 2a 0.699 0.714 0.143
F 2a 0.296 0.284 0.465
F 2a 0.841 0.278 0.321
F 2a 0.606 0.129 0.933
F 2a 0.881 0.547 0.146
F 2a 0.593 0.670 0.285
F 2a 0.481 0.383 0.845
F 2a 0.226 0.513 0.626
F 2a 0.010 0.800 0.223
F 2a 0.791 0.596 0.702
F 2a 0.794 0.770 0.004
F 2a 0.242 0.015 0.505
F 2a 0.859 0.197 0.542
K has 7 or 8 F at 2.54–3.06 Å; Ca has 8 F at 2.28–2.56 Å; Ge has 6 F at 1.76–1.83 Å.

The lowest states of the two searches for K4CaGe3F18, in the potential:
group  atoms  Å³/atom  meV/atom
P-1       52    15.02       0.0
P1        52    14.83       0.2
P1        26    14.78       0.5
P1        52    14.83       0.5
Cm        26    14.84       0.7
C2        26    14.80       0.7
Cc        52    15.82       2.3
Cc        52    15.96       2.6
P1        26    14.81       2.7
Cc        52    15.87       2.7
P-1       26    14.85       3.7
P1        52    14.63       3.9

The lowest of them:
P-1; a 6.326, b 11.004, c 12.157, α 71.7, β 79.4, γ 78.8
K 2i 0.755 0.420 0.106
K 2i 0.359 0.791 0.115
K 2i 0.273 0.000 0.766
K 2i 0.268 0.423 0.607
Ca 2i 0.863 0.795 0.617
Ge 2i 0.842 0.835 0.933
Ge 2i 0.756 0.514 0.742
Ge 2i 0.339 0.833 0.453
F 2i 0.689 0.460 0.896
F 2i 0.516 0.463 0.728
F 2i 0.910 0.363 0.737
F 2i 0.176 0.334 0.004
F 2i 0.124 0.803 0.953
F 2i 0.431 0.134 0.097
F 2i 0.934 0.807 0.791
F 2i 0.244 0.137 0.928
F 2i 0.997 0.575 0.749
F 2i 0.607 0.673 0.740
F 2i 0.872 0.000 0.865
F 2i 0.173 0.418 0.413
F 2i 0.644 0.337 0.482
F 2i 0.605 0.833 0.486
F 2i 0.936 0.161 0.572
F 2i 0.459 0.810 0.317
F 2i 0.786 0.140 0.409
F 2i 0.321 0.006 0.387
K has 8 or 9 F at 2.52–3.11 Å; Ca has 8 F at 2.26–2.55 Å; Ge has 6 F at 1.76–1.83 Å.

The lowest states of the two searches for CaGeF6, in the potential:
group  atoms  Å³/atom  meV/atom
R-3        8    14.21       0.0
R-3        8    14.22       0.0
P21/c     16    14.72       1.5
P21/c     16    14.72       1.5
P42/n     32    15.02       2.4
P42/n     32    15.03       2.4
Pn-3      32    15.19       3.0
Pn-3      32    15.19       3.0
P-31c     16    13.60       4.3
P-31c     16    13.60       4.3
R3        16    13.53       5.6
R3        16    13.50       5.6

The lowest of them:
R-3; a 5.290, b 5.290, c 14.073, α 90.0, β 90.0, γ 120.0
Ca 3a 0.000 0.000 0.000
Ge 3b 0.333 0.667 0.167
F 18f 0.044 0.408 0.240
Ca has 6 F at 2.25 Å; Ge has 6 F at 1.78 Å.

The lowest states of the two searches for K2GeF6, in the potential:
group   atoms  Å³/atom  meV/atom
P-3m1       9    13.65       0.0
P-3m1       9    13.65       0.0
P63mc      18    14.15       4.2
P63mc      18    14.16       4.2
C2/m       27    13.80       4.4
C2/m       27    13.80       4.4
Cmcm       18    13.75       5.4
Cmcm       18    13.76       5.4
Pnnm       18    13.88       6.4
Pnnm       18    13.88       6.4
P21        54    13.86       7.8
P21212     54    13.86       7.8

The lowest of them:
P-3m1; a 5.567, b 5.567, c 4.577, α 90.0, β 90.0, γ 120.0
K 2d 0.333 0.667 0.302
Ge 1a 0.000 0.000 0.000
F 6i 0.154 0.846 0.781
K has 12 F at 2.79–2.95 Å; Ge has 6 F at 1.79 Å.
